# HSE06 in two magnetic orders for S3: Np4P3Cl7

Its self-consistent runs, the preliminary ones and those for corrections included. Energies and band edges depend on the cutoff and k-points, and different programs and functionals share no zero. A gap that is reported also takes in k-points off these meshes. More runs aren't shown, and the results use them
| Program | Functional | Cutoff (eV) | Cell | Å³/atom | k-points | Energy (eV) | Band edges on its mesh (eV) | Pressure (GPa) | Largest force (eV/Å) |
| --- | --- | --- | --- | --- | --- | --- | --- | --- | --- |
| VASP | r2scan+rvv10 (spin) | 500 | Np8P6Cl14 | 24.900 | 5 | −849.91087 |  |  | 0.4915 |
| VASP | r2scan+rvv10 (spin) | 600 | Np8P6Cl14 | 24.900 | 25 | −851.02633 |  | 0.097 | 0.1165 |
| Our DFT code | hse06 (spin) | 500 | Np8P6Cl14 | 24.900 | 4 | −136215.83729 | 8.1197 9.1950 |  |  |
| Our DFT code | pbe (U, spin) | 500 | Np8P6Cl14 | 24.900 | 4 | −136195.46670 | 8.3456 9.1185 | 3.889 | 0.3864 |
| Our DFT code | pbe (U, spin) | 420 | Np8P6Cl14 | 24.900 | 4 | −136195.42778 | 8.3460 9.1189 |  |  |
| Our DFT code | pbe (U, spin) | 500 | Np8P6Cl14 | 24.900 | 4 | −136195.46669 | 8.3456 9.1187 | 3.889 | 0.3869 |
| Our DFT code | hse06 (U for its start only, spin) | 500 | Np8P6Cl14 | 24.900 | 4 | −136215.78418 | 8.1289 9.2248 |  |  |
| VASP | r2scan+rvv10 (spin) | 600 | Np8P6Cl14 | 24.900 | 25 | −851.20347 |  | 0.075 | 0.0322 |
| VASP | r2scan+rvv10 (spin) | 600 | Np8P6Cl14 | 24.900 | 25 | −851.04233 |  | 0.143 | 0.1004 |
| Our DFT code | pbe (U, spin) | 500 | Np8P6Cl14 | 24.900 | 4 | −136195.44653 | 8.4789 9.1265 | 3.912 | 0.3864 |
| Our DFT code | pbe (U, spin) | 420 | Np8P6Cl14 | 24.900 | 4 | −136195.47253 | 8.3639 9.0793 |  |  |
| Our DFT code | pbe (U, spin) | 500 | Np8P6Cl14 | 24.900 | 4 | −136195.49034 | 8.4705 9.1192 | 3.900 | 0.2826 |
| Our DFT code | hse06 (U for its start only, spin) | 500 | Np8P6Cl14 | 24.900 | 4 | −136215.81037 | 8.1061 9.2140 |  |  |
